# Ordering by a cluster expansion and Monte Carlo: K4TaNbVSbO12

DFT here is VASP in r²SCAN+rVV10.

## The cells

The lattice of K4TaNbVSbO12 (F2), in its primitive cell (Å, degrees and fractional coordinates), with the shared sites' fillings V 0.25, Nb 0.25, Sb 0.25, Ta 0.25
P1; a 5.642, b 5.654, c 16.900, α 90.4, β 92.8, γ 90.7
K 0.983 0.987 0.881
K 0.012 0.998 0.114
K 0.053 0.001 0.347
V/Nb/Sb/Ta 0.098 0.830 0.636
V/Nb/Sb/Ta 0.528 0.992 0.235
K 0.576 0.973 0.497
V/Nb/Sb/Ta 0.485 0.981 0.768
V/Nb/Sb/Ta 0.500 0.990 0.000
O 0.742 0.747 0.997
O 0.782 0.746 0.227
O 0.874 0.031 0.620
O 0.687 0.735 0.767
O 0.467 0.991 0.880
O 0.511 0.002 0.111
O 0.551 0.994 0.340
O 0.396 0.981 0.653
O 0.742 0.248 0.994
O 0.782 0.257 0.230
O 0.716 0.470 0.484
O 0.712 0.239 0.765
K 0.480 0.490 0.882
K 0.510 0.494 0.114
K 0.528 0.494 0.344
K 0.513 0.414 0.621
V/Nb/Sb/Ta 0.022 0.498 0.226
V/Nb/Sb/Ta 0.026 0.476 0.467
V/Nb/Sb/Ta 0.969 0.464 0.766
V/Nb/Sb/Ta 0.999 0.491 0.996
O 0.238 0.251 0.996
O 0.269 0.257 0.231
O 0.177 0.208 0.483
O 0.214 0.262 0.768
O 0.977 0.505 0.880
O 0.007 0.498 0.112
O 0.045 0.530 0.357
O 0.955 0.528 0.654
O 0.241 0.746 0.998
O 0.274 0.747 0.228
O 0.178 0.716 0.530
O 0.177 0.771 0.756

The last line of VASP's OSZICAR on the fine mesh, in eV for the primitive cell
O1, 40 atoms: 1 F= -.54007890E+03 E0= -.54007890E+03  d E =-.125788E-11
F2-1, 40 atoms: 1 F= -.54006945E+03 E0= -.54006945E+03  d E =-.247672E-72
F2-8, 40 atoms: 1 F= -.54001287E+03 E0= -.54001287E+03  d E =-.225720E-58
O4, 40 atoms: 1 F= -.54000907E+03 E0= -.54000907E+03  d E =-.122650E-58
O5, 40 atoms: 1 F= -.54000769E+03 E0= -.54000769E+03  d E =-.260401E-37
F2-26, 40 atoms: 1 F= -.53997445E+03 E0= -.53997445E+03  d E =-.422253E-58
F2-53, 40 atoms: 1 F= -.53992332E+03 E0= -.53992332E+03  d E =-.551882E-48
O8, 40 atoms: 1 F= -.53991869E+03 E0= -.53991869E+03  d E =-.753520E-56
O9, 40 atoms: 1 F= -.53991676E+03 E0= -.53991676E+03  d E =-.127516E-44
O10, 40 atoms: 1 F= -.53991256E+03 E0= -.53991256E+03  d E =-.121608E-56
O11, 40 atoms: 1 F= -.53990846E+03 E0= -.53990846E+03  d E =-.591066E-13
O12, 40 atoms: 1 F= -.53989807E+03 E0= -.53989807E+03  d E =-.309041E-21
O13, 40 atoms: 1 F= -.53982026E+03 E0= -.53982026E+03  d E =-.351678E-12
O14, 40 atoms: 1 F= -.53980645E+03 E0= -.53980645E+03  d E =-.412649E-58
O15, 40 atoms: 1 F= -.53956057E+03 E0= -.53956057E+03  d E =-.279505E-18
O16, 40 atoms: 1 F= -.53892943E+03 E0= -.53892943E+03  d E =-.978457E-27
O17, 40 atoms: 1 F= -.53877530E+03 E0= -.53877530E+03  d E =-.412299E-55
O18, 40 atoms: 1 F= -.53870202E+03 E0= -.53870202E+03  d E =-.177057E-30
O19, 40 atoms: 1 F= -.53862617E+03 E0= -.53862617E+03  d E =-.117619E-26
O20, 40 atoms: 1 F= -.53854605E+03 E0= -.53854605E+03  d E =-.255912E-17
O21, 40 atoms: 1 F= -.53849876E+03 E0= -.53849876E+03  d E =-.122354E-21
O22, 40 atoms: 1 F= -.53839301E+03 E0= -.53839301E+03  d E =-.430953E-12
O23, 40 atoms: 1 F= -.53834180E+03 E0= -.53834180E+03  d E =-.110330E-44
O24, 40 atoms: 1 F= -.53776713E+03 E0= -.53776713E+03  d E =-.950603E-11

Orderings in DFT, in meV per atom from the lowest. Those without an earlier name are named O with their rank
| Ordering | Atoms | Space group | Volume (Å³/atom) | Gap in r²SCAN+rVV10 (eV) | DFT | Predicted with it left out |
| --- | --- | --- | --- | --- | --- | --- |
| O1 | 40 | P1 | 13.26 | 2.345 | 0.00 | 0.50 |
| F2-1 | 40 | P1 | 13.30 | 2.245 | 0.24 | −0.06 |
| F2-8 | 40 | P1 | 13.27 | 2.308 | 1.65 | 0.27 |
| O4 | 40 | P1 | 13.26 | 2.226 | 1.75 | 3.56 |
| O5 | 40 | P1 | 13.28 | 2.153 | 1.78 | 2.79 |
| F2-26 | 40 | P1 | 13.30 | 2.217 | 2.61 | 3.72 |
| F2-53 | 40 | P1 | 13.26 | 2.202 | 3.89 | 3.53 |
| O8 | 40 | P1 | 13.25 | 2.251 | 4.01 | 2.93 |
| O9 | 40 | P1 | 13.28 | 2.162 | 4.05 | 3.64 |
| O10 | 40 | P1 | 13.27 | 2.095 | 4.16 | 3.00 |
| O11 | 40 | P1 | 13.25 | 2.354 | 4.26 | 3.84 |
| O12 | 40 | P1 | 13.25 | 2.504 | 4.52 | 5.69 |
| O13 | 40 | P1 | 13.32 | 2.214 | 6.47 | 7.85 |
| O14 | 40 | P1 | 13.26 | 2.248 | 6.81 | 6.92 |
| O15 | 40 | P1 | 13.28 | 1.982 | 12.96 | 13.71 |
| O16 | 40 | P1 | 13.29 | 2.443 | 28.74 | 26.11 |
| O17 | 40 | P1 | 13.34 | 2.156 | 32.59 | 32.40 |
| O18 | 40 | P1 | 13.23 | 2.101 | 34.42 | 35.69 |
| O19 | 40 | P1 | 13.27 | 1.716 | 36.32 | 36.21 |
| O20 | 40 | P1 | 13.18 | 2.248 | 38.32 | 37.28 |
| O21 | 40 | P1 | 13.24 | 2.061 | 39.50 | 38.89 |
| O22 | 40 | P1 | 13.32 | 2.261 | 42.15 | 37.50 |
| O23 | 40 | P1 | 13.67 | 2.225 | 43.43 | 49.47 |
| O24 | 40 | P1 | 13.25 | 1.636 | 57.79 | 57.22 |

## The lowest new orderings as DFT relaxed them

O1: a 5.614, b 5.627, c 16.806, α 90.2, β 92.6, γ 89.9
K 0.979 0.992 0.878
K 0.008 0.993 0.117
K 0.048 0.999 0.359
V 0.105 0.828 0.626
Nb 0.526 0.990 0.243
K 0.594 0.954 0.504
Nb 0.474 0.993 0.764
Ta 0.492 0.992 0.002
O 0.741 0.741 0.996
O 0.775 0.742 0.232
O 0.908 0.032 0.622
O 0.686 0.724 0.762
O 0.466 0.983 0.876
O 0.507 0.998 0.114
O 0.544 0.978 0.351
O 0.392 0.953 0.641
O 0.740 0.241 0.994
O 0.774 0.248 0.239
O 0.765 0.411 0.486
O 0.718 0.232 0.757
K 0.476 0.491 0.880
K 0.507 0.492 0.117
K 0.527 0.483 0.355
K 0.500 0.418 0.619
Sb 0.022 0.494 0.233
V 0.040 0.481 0.464
Sb 0.963 0.487 0.760
Ta 0.992 0.492 0.997
O 0.240 0.241 0.995
O 0.269 0.245 0.239
O 0.228 0.263 0.484
O 0.231 0.264 0.760
O 0.979 0.498 0.877
O 0.006 0.486 0.115
O 0.035 0.523 0.358
O 0.963 0.540 0.644
O 0.241 0.740 0.997
O 0.270 0.742 0.234
O 0.137 0.741 0.518
O 0.173 0.774 0.748
Energy 0.00 meV per atom.

O4: a 5.610, b 5.625, c 16.833, α 90.2, β 92.7, γ 89.8
K 0.977 0.991 0.878
K 0.008 0.993 0.116
K 0.050 0.999 0.358
V 0.108 0.825 0.626
Ta 0.525 0.993 0.240
K 0.593 0.961 0.502
Ta 0.469 0.993 0.763
Sb 0.491 0.991 0.999
O 0.742 0.740 0.996
O 0.777 0.740 0.232
O 0.908 0.026 0.622
O 0.687 0.725 0.763
O 0.469 0.984 0.879
O 0.508 0.997 0.115
O 0.547 0.981 0.349
O 0.395 0.957 0.644
O 0.741 0.242 0.994
O 0.778 0.246 0.237
O 0.757 0.426 0.487
O 0.715 0.232 0.757
K 0.475 0.490 0.880
K 0.507 0.492 0.116
K 0.529 0.486 0.353
K 0.501 0.419 0.617
Nb 0.021 0.496 0.230
V 0.037 0.481 0.465
Sb 0.960 0.487 0.760
Nb 0.991 0.491 0.996
O 0.239 0.242 0.995
O 0.271 0.245 0.237
O 0.214 0.254 0.487
O 0.228 0.259 0.762
O 0.977 0.496 0.877
O 0.007 0.487 0.115
O 0.038 0.521 0.361
O 0.964 0.538 0.645
O 0.240 0.739 0.997
O 0.271 0.740 0.234
O 0.148 0.738 0.521
O 0.177 0.770 0.750
Energy 1.75 meV per atom.

O5: a 5.615, b 5.628, c 16.824, α 90.4, β 92.7, γ 89.8
K 0.973 0.986 0.879
K 0.008 0.994 0.116
K 0.051 0.003 0.358
V 0.101 0.818 0.626
Nb 0.528 0.993 0.243
K 0.592 0.960 0.503
Sb 0.460 0.983 0.761
Nb 0.491 0.988 0.000
O 0.743 0.743 0.996
O 0.777 0.745 0.233
O 0.902 0.020 0.621
O 0.685 0.714 0.762
O 0.467 0.987 0.876
O 0.509 0.999 0.112
O 0.547 0.984 0.350
O 0.396 0.954 0.643
O 0.742 0.245 0.994
O 0.777 0.250 0.238
O 0.766 0.425 0.486
O 0.716 0.227 0.756
K 0.474 0.487 0.880
K 0.508 0.492 0.116
K 0.531 0.488 0.354
K 0.500 0.419 0.619
Sb 0.024 0.497 0.233
V 0.043 0.486 0.464
Ta 0.953 0.474 0.762
Ta 0.991 0.488 0.998
O 0.240 0.244 0.996
O 0.271 0.248 0.239
O 0.224 0.262 0.484
O 0.224 0.260 0.760
O 0.981 0.496 0.877
O 0.007 0.489 0.116
O 0.039 0.526 0.358
O 0.964 0.541 0.644
O 0.240 0.742 0.998
O 0.272 0.745 0.234
O 0.151 0.741 0.518
O 0.173 0.769 0.748
Energy 1.78 meV per atom.

O8: a 5.624, b 5.639, c 16.735, α 90.2, β 92.6, γ 90.3
K 0.980 0.988 0.878
K 0.008 0.994 0.117
K 0.051 1.000 0.358
V 0.103 0.824 0.627
Sb 0.525 0.994 0.238
K 0.590 0.964 0.500
Nb 0.479 0.977 0.762
Ta 0.492 0.991 0.000
O 0.741 0.743 0.997
O 0.777 0.741 0.231
O 0.904 0.023 0.623
O 0.686 0.724 0.763
O 0.468 0.985 0.878
O 0.509 0.998 0.117
O 0.545 0.984 0.351
O 0.393 0.956 0.643
O 0.741 0.241 0.994
O 0.778 0.249 0.235
O 0.757 0.430 0.487
O 0.713 0.234 0.757
K 0.479 0.486 0.880
K 0.507 0.492 0.117
K 0.529 0.486 0.353
K 0.498 0.418 0.617
Nb 0.022 0.497 0.232
V 0.036 0.485 0.465
Ta 0.972 0.471 0.760
Sb 0.992 0.492 0.997
O 0.242 0.241 0.996
O 0.270 0.247 0.235
O 0.210 0.260 0.488
O 0.225 0.262 0.761
O 0.979 0.498 0.878
O 0.006 0.488 0.114
O 0.038 0.519 0.359
O 0.961 0.539 0.645
O 0.243 0.742 0.998
O 0.270 0.741 0.231
O 0.146 0.741 0.521
O 0.173 0.772 0.751
Energy 4.01 meV per atom.

O9: a 5.620, b 5.635, c 16.795, α 90.3, β 92.8, γ 89.7
K 0.972 0.985 0.878
K 0.008 0.993 0.117
K 0.054 0.000 0.357
V 0.102 0.818 0.626
Sb 0.527 0.995 0.238
K 0.591 0.965 0.499
Sb 0.459 0.984 0.762
Nb 0.488 0.982 0.999
O 0.745 0.747 0.998
O 0.779 0.742 0.230
O 0.901 0.018 0.621
O 0.687 0.719 0.764
O 0.469 0.988 0.879
O 0.510 0.999 0.117
O 0.549 0.986 0.350
O 0.396 0.957 0.644
O 0.743 0.246 0.995
O 0.780 0.250 0.234
O 0.759 0.438 0.487
O 0.712 0.230 0.758
K 0.473 0.487 0.880
K 0.508 0.491 0.117
K 0.532 0.487 0.352
K 0.500 0.418 0.617
Nb 0.024 0.498 0.232
V 0.039 0.485 0.465
Ta 0.952 0.475 0.762
Ta 0.989 0.483 0.997
O 0.244 0.246 0.997
O 0.272 0.248 0.235
O 0.210 0.256 0.488
O 0.221 0.257 0.762
O 0.983 0.500 0.878
O 0.009 0.492 0.115
O 0.041 0.519 0.360
O 0.964 0.541 0.646
O 0.243 0.745 0.999
O 0.272 0.742 0.232
O 0.155 0.739 0.521
O 0.177 0.766 0.750
Energy 4.05 meV per atom.

O10: a 5.624, b 5.640, c 16.760, α 90.3, β 92.8, γ 89.7
K 0.972 0.983 0.878
K 0.008 0.993 0.117
K 0.053 0.001 0.357
V 0.102 0.819 0.626
Sb 0.527 0.995 0.238
K 0.591 0.966 0.500
Sb 0.460 0.982 0.761
Nb 0.487 0.982 1.000
O 0.745 0.746 0.997
O 0.778 0.742 0.230
O 0.901 0.019 0.622
O 0.686 0.717 0.763
O 0.468 0.988 0.879
O 0.510 0.999 0.117
O 0.548 0.986 0.351
O 0.396 0.959 0.643
O 0.743 0.246 0.995
O 0.780 0.250 0.235
O 0.761 0.437 0.487
O 0.712 0.228 0.758
K 0.473 0.486 0.880
K 0.508 0.491 0.117
K 0.532 0.488 0.352
K 0.500 0.420 0.617
Ta 0.024 0.498 0.233
V 0.040 0.486 0.465
Nb 0.952 0.471 0.762
Ta 0.988 0.482 0.998
O 0.243 0.246 0.997
O 0.272 0.248 0.235
O 0.212 0.258 0.487
O 0.221 0.257 0.762
O 0.983 0.499 0.878
O 0.009 0.492 0.115
O 0.041 0.519 0.359
O 0.965 0.542 0.645
O 0.243 0.745 0.999
O 0.272 0.742 0.232
O 0.154 0.740 0.520
O 0.177 0.769 0.749
Energy 4.16 meV per atom.

O11: a 5.620, b 5.634, c 16.755, α 90.4, β 92.7, γ 90.3
K 0.976 0.983 0.879
K 0.008 0.994 0.117
K 0.050 0.003 0.359
V 0.101 0.824 0.629
Ta 0.527 0.993 0.240
K 0.592 0.961 0.502
Ta 0.473 0.971 0.761
Sb 0.491 0.991 0.998
O 0.742 0.740 0.995
O 0.776 0.744 0.232
O 0.904 0.026 0.623
O 0.681 0.718 0.762
O 0.466 0.984 0.878
O 0.509 0.999 0.114
O 0.545 0.984 0.350
O 0.396 0.955 0.643
O 0.742 0.242 0.992
O 0.776 0.250 0.238
O 0.764 0.423 0.487
O 0.713 0.227 0.756
K 0.478 0.484 0.880
K 0.507 0.493 0.117
K 0.530 0.488 0.354
K 0.500 0.420 0.618
Sb 0.023 0.497 0.234
V 0.041 0.487 0.465
Nb 0.967 0.463 0.761
Nb 0.992 0.491 0.999
O 0.239 0.242 0.995
O 0.270 0.249 0.238
O 0.222 0.266 0.486
O 0.226 0.263 0.760
O 0.980 0.497 0.876
O 0.006 0.488 0.115
O 0.038 0.526 0.359
O 0.963 0.543 0.644
O 0.240 0.739 0.997
O 0.271 0.744 0.233
O 0.145 0.744 0.520
O 0.170 0.777 0.750
Energy 4.26 meV per atom.

O12: a 5.617, b 5.634, c 16.770, α 90.3, β 92.6, γ 90.3
K 0.979 0.986 0.878
K 0.008 0.994 0.117
K 0.049 0.003 0.360
V 0.101 0.827 0.629
Ta 0.526 0.992 0.242
K 0.592 0.958 0.503
Nb 0.479 0.973 0.762
Ta 0.492 0.991 0.001
O 0.742 0.742 0.996
O 0.774 0.744 0.232
O 0.903 0.028 0.623
O 0.681 0.720 0.761
O 0.465 0.984 0.875
O 0.508 0.999 0.114
O 0.544 0.982 0.351
O 0.392 0.955 0.641
O 0.741 0.241 0.993
O 0.775 0.249 0.238
O 0.765 0.416 0.487
O 0.715 0.232 0.756
K 0.479 0.484 0.880
K 0.507 0.492 0.117
K 0.528 0.486 0.355
K 0.500 0.418 0.618
Sb 0.022 0.497 0.234
V 0.041 0.487 0.464
Nb 0.971 0.466 0.759
Sb 0.992 0.491 0.997
O 0.241 0.241 0.995
O 0.270 0.248 0.238
O 0.227 0.269 0.485
O 0.227 0.266 0.759
O 0.980 0.498 0.877
O 0.006 0.487 0.115
O 0.036 0.526 0.357
O 0.963 0.540 0.644
O 0.242 0.741 0.997
O 0.270 0.745 0.233
O 0.138 0.744 0.519
O 0.168 0.779 0.749
Energy 4.52 meV per atom.

O13: a 5.616, b 5.631, c 16.866, α 90.3, β 92.7, γ 89.7
K 0.974 0.990 0.878
K 0.008 0.991 0.116
K 0.050 0.998 0.357
V 0.104 0.822 0.625
Nb 0.525 0.982 0.242
K 0.590 0.962 0.503
Sb 0.462 0.990 0.762
Ta 0.491 0.991 0.000
O 0.743 0.741 0.997
O 0.780 0.748 0.232
O 0.905 0.023 0.620
O 0.676 0.710 0.763
O 0.467 0.985 0.878
O 0.509 1.000 0.113
O 0.549 0.987 0.350
O 0.395 0.959 0.645
O 0.742 0.244 0.995
O 0.778 0.254 0.237
O 0.759 0.430 0.487
O 0.724 0.221 0.758
K 0.476 0.488 0.880
K 0.507 0.491 0.116
K 0.530 0.483 0.354
K 0.500 0.419 0.620
Nb 0.021 0.486 0.229
V 0.039 0.481 0.465
Sb 0.955 0.484 0.760
Ta 0.991 0.491 0.995
O 0.239 0.243 0.996
O 0.273 0.252 0.237
O 0.213 0.252 0.486
O 0.236 0.271 0.761
O 0.980 0.497 0.877
O 0.008 0.489 0.115
O 0.038 0.522 0.361
O 0.962 0.540 0.645
O 0.240 0.740 0.998
O 0.273 0.747 0.234
O 0.154 0.735 0.521
O 0.170 0.774 0.748
Energy 6.47 meV per atom.

O14: a 5.619, b 5.635, c 16.766, α 90.3, β 92.7, γ 90.2
K 0.977 0.985 0.879
K 0.009 0.995 0.117
K 0.052 0.001 0.358
V 0.103 0.822 0.627
Sb 0.526 0.995 0.237
K 0.590 0.966 0.500
Ta 0.472 0.975 0.761
Sb 0.492 0.991 0.999
O 0.741 0.741 0.997
O 0.778 0.742 0.231
O 0.904 0.023 0.623
O 0.686 0.722 0.763
O 0.468 0.985 0.879
O 0.509 1.000 0.117
O 0.546 0.986 0.350
O 0.396 0.956 0.644
O 0.741 0.241 0.994
O 0.778 0.250 0.235
O 0.756 0.434 0.487
O 0.712 0.231 0.757
K 0.478 0.485 0.880
K 0.508 0.493 0.117
K 0.530 0.487 0.353
K 0.499 0.419 0.617
Nb 0.023 0.498 0.233
V 0.037 0.486 0.466
Ta 0.966 0.469 0.760
Nb 0.993 0.491 0.998
O 0.241 0.241 0.996
O 0.270 0.248 0.235
O 0.209 0.259 0.488
O 0.224 0.259 0.761
O 0.980 0.498 0.877
O 0.007 0.489 0.114
O 0.039 0.520 0.360
O 0.964 0.541 0.645
O 0.242 0.741 0.998
O 0.271 0.742 0.231
O 0.149 0.742 0.521
O 0.175 0.770 0.752
Energy 6.81 meV per atom.

O15: a 5.640, b 5.657, c 16.670, α 90.3, β 92.7, γ 90.4
K 0.980 0.983 0.879
K 0.010 0.994 0.118
K 0.050 0.002 0.357
V 0.102 0.826 0.629
Sb 0.526 0.993 0.238
K 0.590 0.965 0.500
Nb 0.478 0.970 0.761
Ta 0.496 0.986 0.000
O 0.740 0.743 0.997
O 0.778 0.744 0.230
O 0.904 0.026 0.623
O 0.682 0.722 0.762
O 0.465 0.984 0.878
O 0.509 0.000 0.118
O 0.544 0.985 0.351
O 0.393 0.958 0.642
O 0.739 0.242 0.994
O 0.776 0.251 0.236
O 0.761 0.426 0.487
O 0.712 0.232 0.757
K 0.480 0.483 0.880
K 0.509 0.491 0.118
K 0.529 0.487 0.352
K 0.498 0.420 0.617
Sb 0.023 0.497 0.234
V 0.038 0.486 0.465
Nb 0.971 0.462 0.759
Ta 0.997 0.486 0.998
O 0.240 0.242 0.996
O 0.268 0.247 0.236
O 0.215 0.264 0.487
O 0.224 0.263 0.761
O 0.981 0.501 0.877
O 0.005 0.488 0.114
O 0.039 0.524 0.358
O 0.960 0.542 0.645
O 0.241 0.743 0.998
O 0.271 0.741 0.231
O 0.144 0.741 0.520
O 0.172 0.775 0.750
Energy 12.96 meV per atom.

O16: a 5.618, b 5.644, c 16.781, α 90.1, β 92.4, γ 90.3
K 0.985 0.982 0.878
K 0.009 0.994 0.115
K 0.045 0.996 0.355
Nb 0.095 0.827 0.633
Ta 0.526 0.993 0.240
K 0.577 0.972 0.500
Nb 0.489 0.965 0.763
Ta 0.495 0.992 1.000
O 0.744 0.743 0.995
O 0.775 0.743 0.231
O 0.866 0.028 0.620
O 0.700 0.730 0.762
O 0.474 0.992 0.876
O 0.509 0.999 0.113
O 0.542 0.986 0.349
O 0.395 0.991 0.645
O 0.744 0.243 0.992
O 0.775 0.249 0.236
O 0.750 0.447 0.487
O 0.728 0.247 0.762
K 0.480 0.487 0.878
K 0.508 0.493 0.115
K 0.527 0.490 0.352
K 0.520 0.424 0.622
Sb 0.022 0.496 0.231
V 0.033 0.478 0.464
V 0.971 0.444 0.765
Sb 0.994 0.492 0.994
O 0.243 0.243 0.994
O 0.270 0.247 0.236
O 0.185 0.238 0.485
O 0.208 0.268 0.765
O 0.980 0.502 0.875
O 0.007 0.489 0.113
O 0.037 0.517 0.357
O 0.963 0.517 0.658
O 0.245 0.742 0.995
O 0.270 0.744 0.232
O 0.162 0.716 0.521
O 0.192 0.771 0.754
Energy 28.74 meV per atom.

O17: a 5.652, b 5.637, c 16.769, α 89.8, β 92.9, γ 89.4
K 0.985 0.994 0.883
K 0.016 0.992 0.114
K 0.051 0.990 0.352
Nb 0.096 0.832 0.625
Sb 0.526 0.989 0.235
K 0.580 0.963 0.495
Ta 0.471 0.001 0.766
Nb 0.531 0.992 0.000
O 0.741 0.741 0.999
O 0.778 0.737 0.227
O 0.873 0.044 0.615
O 0.691 0.736 0.769
O 0.456 0.984 0.883
O 0.499 0.995 0.116
O 0.547 0.980 0.347
O 0.399 0.977 0.649
O 0.737 0.238 0.997
O 0.779 0.244 0.231
O 0.755 0.444 0.483
O 0.712 0.240 0.766
K 0.484 0.494 0.885
K 0.517 0.490 0.114
K 0.531 0.482 0.347
K 0.515 0.413 0.615
Ta 0.024 0.491 0.227
V 0.035 0.473 0.460
Sb 0.959 0.491 0.768
V 0.036 0.494 0.999
O 0.225 0.257 0.998
O 0.270 0.243 0.232
O 0.194 0.237 0.486
O 0.223 0.262 0.769
O 0.974 0.500 0.886
O 0.005 0.487 0.109
O 0.040 0.505 0.355
O 0.949 0.533 0.652
O 0.227 0.725 1.000
O 0.270 0.735 0.229
O 0.159 0.721 0.516
O 0.179 0.771 0.754
Energy 32.59 meV per atom.

O18: a 5.617, b 5.686, c 16.575, α 91.0, β 91.1, γ 90.3
K 0.005 0.973 0.877
K 0.013 0.998 0.114
K 0.034 0.017 0.359
Sb 0.058 0.820 0.643
Ta 0.521 0.001 0.238
K 0.562 0.968 0.501
Nb 0.529 0.958 0.751
Sb 0.506 0.991 0.993
O 0.757 0.739 0.993
O 0.772 0.751 0.230
O 0.779 0.994 0.643
O 0.700 0.699 0.760
O 0.493 0.980 0.871
O 0.514 0.005 0.111
O 0.529 0.992 0.348
O 0.360 0.977 0.640
O 0.757 0.243 0.989
O 0.772 0.258 0.236
O 0.752 0.403 0.487
O 0.749 0.237 0.769
K 0.495 0.483 0.877
K 0.512 0.496 0.114
K 0.518 0.495 0.354
K 0.515 0.420 0.623
Ta 0.018 0.505 0.232
V 0.021 0.501 0.466
V 0.998 0.429 0.767
Nb 0.006 0.491 0.995
O 0.253 0.242 0.991
O 0.265 0.257 0.236
O 0.226 0.304 0.486
O 0.230 0.252 0.763
O 0.003 0.500 0.872
O 0.011 0.491 0.113
O 0.024 0.540 0.359
O 0.984 0.491 0.653
O 0.255 0.739 0.994
O 0.266 0.751 0.231
O 0.079 0.772 0.521
O 0.195 0.756 0.754
Energy 34.42 meV per atom.

O19: a 5.634, b 5.649, c 16.702, α 90.3, β 93.1, γ 90.5
K 0.978 0.979 0.878
K 0.009 0.992 0.114
K 0.055 0.997 0.356
Nb 0.106 0.846 0.632
Ta 0.529 0.992 0.239
K 0.594 0.967 0.501
V 0.479 0.957 0.766
Sb 0.490 0.990 0.997
O 0.739 0.739 0.994
O 0.779 0.741 0.232
O 0.899 0.069 0.620
O 0.676 0.744 0.767
O 0.462 0.986 0.875
O 0.510 0.998 0.113
O 0.550 0.985 0.349
O 0.423 0.973 0.653
O 0.740 0.240 0.991
O 0.780 0.248 0.236
O 0.763 0.441 0.486
O 0.697 0.226 0.762
K 0.469 0.481 0.878
K 0.507 0.491 0.114
K 0.535 0.488 0.351
K 0.498 0.409 0.619
Ta 0.026 0.495 0.230
V 0.043 0.482 0.464
Nb 0.958 0.440 0.761
Sb 0.989 0.490 0.995
O 0.238 0.241 0.994
O 0.273 0.247 0.236
O 0.207 0.249 0.488
O 0.211 0.252 0.760
O 0.974 0.499 0.876
O 0.006 0.487 0.113
O 0.045 0.517 0.359
O 0.931 0.556 0.651
O 0.239 0.739 0.996
O 0.274 0.742 0.232
O 0.166 0.730 0.522
O 0.193 0.773 0.754
Energy 36.32 meV per atom.

O20: a 5.672, b 5.623, c 16.561, α 92.2, β 92.5, γ 90.5
K 0.987 0.954 0.876
K 0.009 0.988 0.115
K 0.047 0.024 0.361
Sb 0.102 0.863 0.640
Ta 0.524 0.999 0.243
K 0.610 0.985 0.507
V 0.504 0.939 0.768
Ta 0.500 0.970 0.999
O 0.736 0.728 0.992
O 0.771 0.751 0.232
O 0.909 0.128 0.640
O 0.687 0.712 0.762
O 0.460 0.957 0.871
O 0.505 0.995 0.112
O 0.538 0.999 0.353
O 0.432 0.940 0.647
O 0.735 0.226 0.989
O 0.772 0.256 0.238
O 0.762 0.433 0.485
O 0.698 0.197 0.767
K 0.477 0.463 0.876
K 0.507 0.486 0.115
K 0.522 0.504 0.355
K 0.493 0.414 0.624
Sb 0.019 0.503 0.232
V 0.033 0.518 0.466
Nb 0.970 0.404 0.748
Nb 0.000 0.468 0.991
O 0.236 0.226 0.992
O 0.267 0.254 0.238
O 0.228 0.313 0.488
O 0.235 0.238 0.757
O 0.978 0.467 0.870
O 0.002 0.482 0.112
O 0.034 0.546 0.358
O 0.947 0.556 0.642
O 0.237 0.727 0.993
O 0.268 0.751 0.232
O 0.108 0.797 0.518
O 0.193 0.754 0.752
Energy 38.32 meV per atom.

## Every temperature

Canonical Monte Carlo (mchammer), cooling 16 boxes of 6×6×6 cells with 1728 shared sites, for about 100 kept sweeps at each temperature. Energies are from the lowest ordering in DFT, and ± is the standard error over the boxes. Vibrations are left out. The random limit has 66.48 meV per atom (± 1.64 over refits, in its height over the lowest ordering's fitted energy), and an entropy of 0.2773 k per atom, from which the rest is integrated. Its error grows on cooling, and can take it below zero
| T (K) | Energy (meV/atom) | Heat capacity (k per shared site) | Entropy (k/atom) | Free energy (meV/atom) |
| --- | --- | --- | --- | --- |
| 40000 | 61.04 ± 0.04 | 0.008 ± 0.000 | 0.2765 | −891.93 |
| 16000 | 52.18 ± 0.06 | 0.050 ± 0.002 | 0.2720 | −322.81 |
| 9000 | 40.86 ± 0.04 | 0.143 ± 0.010 | 0.2606 | −161.23 |
| 6000 | 29.70 ± 0.05 | 0.273 ± 0.011 | 0.2426 | −95.72 |
| 5126 | 25.05 ± 0.04 | 0.297 ± 0.012 | 0.2328 | −77.79 |
| 4928 | 23.93 ± 0.04 | 0.331 ± 0.013 | 0.2302 | −73.84 |
| 4731 | 22.77 ± 0.04 | 0.347 ± 0.011 | 0.2274 | −69.96 |
| 4534 | 21.56 ± 0.05 | 0.321 ± 0.012 | 0.2244 | −66.12 |
| 4337 | 20.36 ± 0.02 | 0.334 ± 0.011 | 0.2213 | −62.34 |
| 4140 | 19.16 ± 0.03 | 0.354 ± 0.016 | 0.2180 | −58.61 |
| 4000 | 18.35 ± 0.03 | 0.364 ± 0.015 | 0.2157 | −55.99 |
| 3746 | 16.70 ± 0.03 | 0.358 ± 0.013 | 0.2107 | −51.32 |
| 3548 | 15.58 ± 0.04 | 0.357 ± 0.012 | 0.2072 | −47.76 |
| 3351 | 14.28 ± 0.04 | 0.357 ± 0.017 | 0.2028 | −44.28 |
| 3154 | 13.11 ± 0.05 | 0.351 ± 0.018 | 0.1986 | −40.87 |
| 3000 | 12.21 ± 0.05 | 0.333 ± 0.011 | 0.1952 | −38.26 |
| 2400 | 8.75 ± 0.07 | 0.266 ± 0.020 | 0.1801 | −28.51 |
| 2000 | 6.97 ± 0.05 | 0.225 ± 0.027 | 0.1707 | −22.45 |
| 1700 | 5.87 ± 0.06 | 0.173 ± 0.012 | 0.1637 | −18.12 |
| 1450 | 4.95 ± 0.04 | 0.174 ± 0.020 | 0.1569 | −14.66 |
| 1200 | 4.03 ± 0.04 | 0.222 ± 0.014 | 0.1488 | −11.36 |
| 1050 | 3.33 ± 0.03 | 0.240 ± 0.019 | 0.1415 | −9.48 |
| 900 | 2.48 ± 0.03 | 0.232 ± 0.011 | 0.1314 | −7.71 |
| 780 | 1.91 ± 0.02 | 0.241 ± 0.020 | 0.1235 | −6.39 |
| 680 | 1.50 ± 0.02 | 0.204 ± 0.012 | 0.1170 | −5.35 |
| 600 | 1.18 ± 0.02 | 0.207 ± 0.015 | 0.1111 | −4.56 |
| 520 | 0.86 ± 0.02 | 0.196 ± 0.013 | 0.1045 | −3.82 |
| 450 | 0.58 ± 0.02 | 0.210 ± 0.018 | 0.0976 | −3.21 |
| 390 | 0.34 ± 0.02 | 0.225 ± 0.013 | 0.0911 | −2.72 |
| 340 | 0.11 ± 0.02 | 0.240 ± 0.020 | 0.0837 | −2.34 |
| 300 | −0.11 ± 0.02 | 0.253 ± 0.029 | 0.0756 | −2.06 |
| 260 | −0.34 ± 0.02 | 0.245 ± 0.029 | 0.0661 | −1.82 |
| 225 | −0.52 ± 0.02 | 0.234 ± 0.030 | 0.0575 | −1.63 |
| 195 | −0.66 ± 0.01 | 0.159 ± 0.020 | 0.0495 | −1.49 |
| 170 | −0.75 ± 0.01 | 0.099 ± 0.011 | 0.0437 | −1.39 |
| 145 | −0.82 ± 0.01 | 0.095 ± 0.016 | 0.0387 | −1.30 |
| 125 | −0.88 ± 0.01 | 0.064 ± 0.005 | 0.0337 | −1.24 |
| 105 | −0.92 ± 0.00 | 0.105 ± 0.049 | 0.0296 | −1.19 |
| 90 | −0.94 ± 0.00 | 0.036 ± 0.006 | 0.0269 | −1.15 |
| 75 | −0.96 ± 0.00 | 0.041 ± 0.006 | 0.0243 | −1.12 |
| 62 | −0.98 ± 0.01 | 0.027 ± 0.004 | 0.0205 | −1.09 |
| 50 | −0.99 ± 0.00 | 0.027 ± 0.004 | 0.0185 | −1.07 |
| 40 | −1.00 ± 0.00 | 0.029 ± 0.006 | 0.0159 | −1.05 |

Order of V/Nb/Sb/Ta in those boxes. α is the Warren–Cowley parameter of a shell, with its number of neighbours: negative where unlike neighbours are commoner than by chance. The strongest wave's share of the occupations' variance, and the correlation beyond a quarter of the box along each axis (a root mean square), are near 0 without long-range order. Both leave out the order that comes from each element's preference for kinds of site, which the next table has, so they are also 0 in a crystal that is fully ordered in that way
| T (K) | α at 3.15 Å (0.5) | α at 3.47 Å (0.25) | α at 3.98 Å (4.25) | α at 4.29 Å (0.5) | α at 4.65 Å (0.25) | Strongest wave | Far along a | Far along b | Far along c |
| --- | --- | --- | --- | --- | --- | --- | --- | --- | --- |
| 40000 | −0.006 | 0.006 | 0.001 | 0.001 | 0.005 | 0.015 | 0.02 | 0.02 | 0.02 |
| 16000 | −0.009 | 0.055 | 0.003 | −0.011 | 0.042 | 0.015 | 0.02 | 0.02 | 0.02 |
| 9000 | −0.031 | 0.166 | 0.009 | −0.038 | 0.155 | 0.014 | 0.02 | 0.01 | 0.02 |
| 6000 | −0.076 | 0.338 | 0.016 | −0.079 | 0.331 | 0.014 | 0.01 | 0.01 | 0.01 |
| 5126 | −0.101 | 0.431 | 0.020 | −0.107 | 0.422 | 0.013 | 0.01 | 0.01 | 0.01 |
| 4928 | −0.108 | 0.453 | 0.020 | −0.114 | 0.446 | 0.013 | 0.01 | 0.01 | 0.01 |
| 4731 | −0.117 | 0.479 | 0.022 | −0.123 | 0.473 | 0.013 | 0.01 | 0.01 | 0.01 |
| 4534 | −0.125 | 0.508 | 0.023 | −0.131 | 0.502 | 0.013 | 0.01 | 0.01 | 0.01 |
| 4337 | −0.134 | 0.536 | 0.024 | −0.140 | 0.530 | 0.013 | 0.01 | 0.01 | 0.01 |
| 4140 | −0.145 | 0.565 | 0.025 | −0.149 | 0.559 | 0.013 | 0.01 | 0.01 | 0.01 |
| 4000 | −0.151 | 0.587 | 0.026 | −0.156 | 0.582 | 0.013 | 0.01 | 0.01 | 0.01 |
| 3746 | −0.168 | 0.632 | 0.027 | −0.172 | 0.628 | 0.013 | 0.01 | 0.02 | 0.01 |
| 3548 | −0.177 | 0.660 | 0.028 | −0.182 | 0.656 | 0.013 | 0.01 | 0.01 | 0.01 |
| 3351 | −0.191 | 0.697 | 0.029 | −0.195 | 0.694 | 0.012 | 0.01 | 0.01 | 0.01 |
| 3154 | −0.203 | 0.732 | 0.029 | −0.209 | 0.730 | 0.012 | 0.01 | 0.01 | 0.01 |
| 3000 | −0.215 | 0.759 | 0.030 | −0.221 | 0.757 | 0.012 | 0.01 | 0.01 | 0.01 |
| 2400 | −0.263 | 0.868 | 0.029 | −0.268 | 0.868 | 0.012 | 0.01 | 0.02 | 0.01 |
| 2000 | −0.289 | 0.922 | 0.025 | −0.292 | 0.921 | 0.012 | 0.01 | 0.01 | 0.01 |
| 1700 | −0.304 | 0.950 | 0.019 | −0.305 | 0.950 | 0.012 | 0.01 | 0.01 | 0.02 |
| 1450 | −0.315 | 0.971 | 0.008 | −0.316 | 0.971 | 0.013 | 0.02 | 0.02 | 0.02 |
| 1200 | −0.321 | 0.981 | −0.008 | −0.322 | 0.981 | 0.014 | 0.02 | 0.02 | 0.02 |
| 1050 | −0.325 | 0.986 | −0.025 | −0.325 | 0.986 | 0.014 | 0.02 | 0.01 | 0.02 |
| 900 | −0.327 | 0.991 | −0.049 | −0.327 | 0.991 | 0.013 | 0.02 | 0.01 | 0.01 |
| 780 | −0.328 | 0.993 | −0.065 | −0.328 | 0.993 | 0.012 | 0.01 | 0.01 | 0.02 |
| 680 | −0.328 | 0.993 | −0.074 | −0.329 | 0.993 | 0.012 | 0.02 | 0.01 | 0.01 |
| 600 | −0.329 | 0.994 | −0.082 | −0.329 | 0.994 | 0.012 | 0.02 | 0.02 | 0.01 |
| 520 | −0.329 | 0.995 | −0.086 | −0.329 | 0.995 | 0.012 | 0.01 | 0.01 | 0.01 |
| 450 | −0.330 | 0.996 | −0.088 | −0.330 | 0.996 | 0.013 | 0.02 | 0.01 | 0.01 |
| 390 | −0.330 | 0.996 | −0.089 | −0.330 | 0.996 | 0.015 | 0.02 | 0.02 | 0.02 |
| 340 | −0.330 | 0.996 | −0.087 | −0.330 | 0.996 | 0.020 | 0.02 | 0.02 | 0.02 |
| 300 | −0.330 | 0.996 | −0.087 | −0.330 | 0.996 | 0.032 | 0.04 | 0.04 | 0.02 |
| 260 | −0.331 | 0.998 | −0.086 | −0.331 | 0.998 | 0.043 | 0.06 | 0.05 | 0.03 |
| 225 | −0.333 | 0.999 | −0.086 | −0.332 | 0.999 | 0.057 | 0.08 | 0.08 | 0.04 |
| 195 | −0.333 | 0.999 | −0.088 | −0.333 | 0.999 | 0.073 | 0.11 | 0.10 | 0.05 |
| 170 | −0.333 | 0.999 | −0.091 | −0.333 | 0.999 | 0.082 | 0.12 | 0.11 | 0.06 |
| 145 | −0.333 | 0.999 | −0.095 | −0.333 | 0.999 | 0.085 | 0.13 | 0.12 | 0.06 |
| 125 | −0.333 | 1.000 | −0.101 | −0.333 | 1.000 | 0.090 | 0.14 | 0.13 | 0.06 |
| 105 | −0.333 | 1.000 | −0.104 | −0.333 | 1.000 | 0.091 | 0.15 | 0.13 | 0.06 |
| 90 | −0.333 | 1.000 | −0.106 | −0.333 | 1.000 | 0.093 | 0.15 | 0.13 | 0.06 |
| 75 | −0.333 | 1.000 | −0.108 | −0.333 | 1.000 | 0.095 | 0.15 | 0.13 | 0.07 |
| 62 | −0.333 | 1.000 | −0.112 | −0.333 | 1.000 | 0.097 | 0.16 | 0.14 | 0.07 |
| 50 | −0.333 | 1.000 | −0.113 | −0.333 | 1.000 | 0.097 | 0.15 | 0.14 | 0.07 |
| 40 | −0.333 | 1.000 | −0.115 | −0.333 | 1.000 | 0.098 | 0.16 | 0.14 | 0.07 |

The three sizes side by side, as 4×4×2 / 6×6×2 / 6×6×6 cells, with about 2667 / 692 / 100 kept sweeps at each temperature. A larger box whose energy stays above a smaller one's may have fallen out of equilibrium, and its entropy is then too high
| T (K) | Energy (meV/atom) | Heat capacity (k per shared site) | Strongest wave of V/Nb/Sb/Ta |
| --- | --- | --- | --- |
| 40000 | 61.06 / 61.10 / 61.04 | 0.01 / 0.01 / 0.01 | 0.09 / 0.04 / 0.01 |
| 16000 | 52.23 / 52.28 / 52.18 | 0.06 / 0.06 / 0.05 | 0.08 / 0.04 / 0.01 |
| 9000 | 40.62 / 40.74 / 40.86 | 0.16 / 0.16 / 0.14 | 0.08 / 0.04 / 0.01 |
| 6000 | 29.43 / 29.58 / 29.70 | 0.29 / 0.29 / 0.27 | 0.08 / 0.04 / 0.01 |
| 5126 | 24.79 / 24.97 / 25.05 | 0.32 / 0.33 / 0.30 | 0.07 / 0.04 / 0.01 |
| 4928 | 23.81 / 23.90 / 23.93 | 0.33 / 0.34 / 0.33 | 0.07 / 0.04 / 0.01 |
| 4731 | 22.57 / 22.75 / 22.77 | 0.35 / 0.34 / 0.35 | 0.07 / 0.04 / 0.01 |
| 4534 | 21.42 / 21.52 / 21.56 | 0.35 / 0.35 / 0.32 | 0.07 / 0.04 / 0.01 |
| 4337 | 20.19 / 20.35 / 20.36 | 0.35 / 0.36 / 0.33 | 0.07 / 0.04 / 0.01 |
| 4140 | 18.98 / 19.13 / 19.16 | 0.37 / 0.36 / 0.35 | 0.07 / 0.04 / 0.01 |
| 4000 | 18.15 / 18.24 / 18.35 | 0.36 / 0.36 / 0.36 | 0.07 / 0.03 / 0.01 |
| 3746 | 16.51 / 16.72 / 16.70 | 0.35 / 0.36 / 0.36 | 0.07 / 0.03 / 0.01 |
| 3548 | 15.28 / 15.40 / 15.58 | 0.36 / 0.35 / 0.36 | 0.07 / 0.03 / 0.01 |
| 3351 | 14.07 / 14.24 / 14.28 | 0.36 / 0.36 / 0.36 | 0.07 / 0.03 / 0.01 |
| 3154 | 12.83 / 13.01 / 13.11 | 0.34 / 0.36 / 0.35 | 0.07 / 0.03 / 0.01 |
| 3000 | 12.00 / 12.11 / 12.21 | 0.35 / 0.33 / 0.33 | 0.07 / 0.03 / 0.01 |
| 2400 | 8.64 / 8.80 / 8.75 | 0.28 / 0.27 / 0.27 | 0.07 / 0.03 / 0.01 |
| 2000 | 6.76 / 6.88 / 6.97 | 0.25 / 0.22 / 0.22 | 0.07 / 0.03 / 0.01 |
| 1700 | 5.48 / 5.74 / 5.87 | 0.22 / 0.21 / 0.17 | 0.07 / 0.03 / 0.01 |
| 1450 | 4.58 / 4.69 / 4.95 | 0.20 / 0.19 / 0.17 | 0.07 / 0.03 / 0.01 |
| 1200 | 3.71 / 3.79 / 4.03 | 0.22 / 0.22 / 0.22 | 0.07 / 0.03 / 0.01 |
| 1050 | 3.05 / 3.11 / 3.33 | 0.25 / 0.27 / 0.24 | 0.06 / 0.03 / 0.01 |
| 900 | 2.36 / 2.36 / 2.48 | 0.27 / 0.28 / 0.23 | 0.06 / 0.03 / 0.01 |
| 780 | 1.83 / 1.81 / 1.91 | 0.26 / 0.24 / 0.24 | 0.06 / 0.03 / 0.01 |
| 680 | 1.39 / 1.39 / 1.50 | 0.24 / 0.22 / 0.20 | 0.06 / 0.03 / 0.01 |
| 600 | 1.07 / 1.08 / 1.18 | 0.22 / 0.22 / 0.21 | 0.06 / 0.03 / 0.01 |
| 520 | 0.79 / 0.78 / 0.86 | 0.22 / 0.22 / 0.20 | 0.06 / 0.03 / 0.01 |
| 450 | 0.50 / 0.52 / 0.58 | 0.23 / 0.23 / 0.21 | 0.06 / 0.03 / 0.01 |
| 390 | 0.25 / 0.27 / 0.34 | 0.25 / 0.25 / 0.23 | 0.06 / 0.03 / 0.01 |
| 340 | 0.01 / 0.04 / 0.11 | 0.29 / 0.28 / 0.24 | 0.07 / 0.04 / 0.02 |
| 300 | −0.21 / −0.18 / −0.11 | 0.31 / 0.32 / 0.25 | 0.08 / 0.05 / 0.03 |
| 260 | −0.43 / −0.41 / −0.34 | 0.29 / 0.31 / 0.24 | 0.10 / 0.09 / 0.04 |
| 225 | −0.59 / −0.59 / −0.52 | 0.25 / 0.22 / 0.23 | 0.12 / 0.11 / 0.06 |
| 195 | −0.71 / −0.71 / −0.66 | 0.20 / 0.17 / 0.16 | 0.13 / 0.13 / 0.07 |
| 170 | −0.79 / −0.79 / −0.75 | 0.14 / 0.14 / 0.10 | 0.15 / 0.15 / 0.08 |
| 145 | −0.85 / −0.85 / −0.82 | 0.14 / 0.11 / 0.10 | 0.16 / 0.15 / 0.08 |
| 125 | −0.89 / −0.89 / −0.88 | 0.13 / 0.12 / 0.06 | 0.16 / 0.16 / 0.09 |
| 105 | −0.94 / −0.93 / −0.92 | 0.10 / 0.10 / 0.10 | 0.16 / 0.16 / 0.09 |
| 90 | −0.96 / −0.95 / −0.94 | 0.09 / 0.07 / 0.04 | 0.17 / 0.16 / 0.09 |
| 75 | −0.99 / −0.98 / −0.96 | 0.06 / 0.07 / 0.04 | 0.17 / 0.17 / 0.09 |
| 62 | −1.01 / −1.01 / −0.98 | 0.06 / 0.05 / 0.03 | 0.17 / 0.17 / 0.10 |
| 50 | −1.02 / −1.02 / −0.99 | 0.05 / 0.04 / 0.03 | 0.17 / 0.17 / 0.10 |
| 40 | −1.03 / −1.03 / −1.00 | 0.03 / 0.03 / 0.03 | 0.17 / 0.17 / 0.10 |
